# A search for hops corrected by DFT for O2: K3TaNbRuO9

Its self-consistent runs
| Program | Functional | Cutoff (eV) | Cell | Å³/atom | k-points | Energy (eV) | Pressure (GPa) | Largest force (eV/Å) |
| --- | --- | --- | --- | --- | --- | --- | --- | --- |
| VASP | r2scan+rvv10 (spin, charge +2) | 600 | K9Ru3Ta3Nb3O26 | 12.594 | 5 | −645.32174 | −6.315 | 1.2293 |
| VASP | r2scan+rvv10 (spin, charge +2) | 600 | K9Ru3Ta3Nb3O26 | 12.594 | 5 | −645.49959 | −6.153 | 0.2676 |
| VASP | r2scan+rvv10 (spin, charge +2) | 600 | K9Ru3Ta3Nb3O26 | 12.594 | 5 | −645.22121 | −6.063 | 1.7552 |
| VASP | r2scan+rvv10 (spin, charge +2) | 600 | K9Ru3Ta3Nb3O26 | 12.594 | 5 | −644.52711 | −3.936 | 4.0818 |
| VASP | r2scan+rvv10 (spin, charge +2) | 600 | K9Ru3Ta3Nb3O26 | 12.594 | 5 | −644.52711 | −3.937 | 4.0821 |
| VASP | r2scan+rvv10 (spin, charge +2) | 600 | K9Ru3Ta3Nb3O26 | 12.594 | 5 | −645.15622 | −6.043 | 1.4681 |
| VASP | r2scan+rvv10 (spin, charge +2) | 600 | K9Ru3Ta3Nb3O26 | 12.594 | 5 | −644.86031 | −4.845 | 2.8089 |
| VASP | r2scan+rvv10 (spin, charge +2) | 600 | K9Ru3Ta3Nb3O26 | 12.594 | 5 | −644.86031 | −4.841 | 2.8094 |
| VASP | r2scan+rvv10 (spin, charge +2) | 600 | K9Ru3Ta3Nb3O26 | 12.594 | 5 | −644.12022 | −5.287 | 1.3457 |
| VASP | r2scan+rvv10 (spin, charge +2) | 600 | K9Ru3Ta3Nb3O26 | 12.594 | 5 | −644.28481 | −4.190 | 1.0912 |
| VASP | r2scan+rvv10 (spin, charge +2) | 600 | K9Ru3Ta3Nb3O26 | 12.594 | 5 | −644.31609 | −4.021 | 0.7960 |
| VASP | r2scan+rvv10 (spin, charge +2) | 600 | K9Ru3Ta3Nb3O26 | 12.594 | 5 | −644.10798 | −5.328 | 1.9231 |
| VASP | r2scan+rvv10 (spin, charge +2) | 600 | K9Ru3Ta3Nb3O26 | 12.594 | 5 | −644.38321 | −3.922 | 0.9215 |
| VASP | r2scan+rvv10 (spin, charge +2) | 600 | K9Ru3Ta3Nb3O26 | 12.594 | 5 | −644.47443 | −4.188 | 0.4295 |
| VASP | r2scan+rvv10 (spin, charge +2) | 600 | K9Ru3Ta3Nb3O26 | 12.594 | 5 | −644.71879 | −4.754 | 1.2523 |
| VASP | r2scan+rvv10 (spin, charge +2) | 600 | K9Ru3Ta3Nb3O26 | 12.594 | 5 | −644.93408 | −4.022 | 0.3865 |
| VASP | r2scan+rvv10 (spin, charge +2) | 600 | K9Ru3Ta3Nb3O26 | 12.594 | 5 | −644.94246 | −4.102 | 0.5333 |
